# Charges and bonding: Li4Fe2SnBr14, polymorph S270

The nominal charges in Li4Fe2SnBr14 are Li +1, Fe +3, Sn +4 and Br -1.

Charges and bonding of Li4Fe2SnBr14 in polymorph S270
Structure: S270 (P1), 21 atoms
Spins: parallel, as relaxed; U − J: Fe 2.2 eV, as calculated in VASP for this composition, chosen within the range tried to match HSE06's moment
Method: Bader basins of the density in r²SCAN+U with rVV10, by critic2

Bader charges (e) and basin volumes (Å³), as each element's mean (± is the change with lighter settings and to HSE06, and at least 0.01)
Li: +0.91 ± 0.01, nominal charge +1, volume 3.9
Fe: +1.44 ± 0.01, nominal charge +3, volume 12.1
Sn: +1.78 ± 0.01, nominal charge +4, volume 14.6
Br: -0.59 ± 0.01, nominal charge -1, volume 37.1, sites from -0.63 to -0.54
Nominal charges are assumed with the formula, for every polymorph alike, and need not be this structure's oxidation states

Hirshfeld charges (e), as each element's mean
Li +0.09, Fe +0.37, Sn +0.45, Br -0.11

Least density on the line between neighbours (e/Å³), as a mean, with their mean distance and the ELF there
Fe–Br: 0.53 at 2.35 Å, ELF 0.38
Sn–Br: 0.42 at 2.63 Å, ELF 0.40
Li–Br: 0.07 at 2.74 Å, ELF 0.02

Range of the smooth density's electrostatic energy at the nuclei, among each element's sites (eV; not core levels: no exchange, correlation or one-centre terms)
Li 0.10, Fe 0.03, Sn 0.00, Br 0.33

Moments of 0.1 μB or more, in spheres (radii Fe 1.05 Å, Br 1.05 Å; the spin outside is missed, so projected moments can be larger)
Fe +3.93, +3.92; Br +0.11, +0.16, +0.11, +0.14, +0.13, +0.15, +0.12, +0.13

Wall time and hardware
r²SCAN+rVV10+U, self-consistent (for the charges), in VASP at 600 eV, 21 atoms of S270 (P1), 20 k-points, 105 bands: 468 s on 60 CPU cores (Intel(R) Xeon(R) Processor)
r²SCAN+rVV10+U, ELF of converged orbitals (for the charges), in VASP at 600 eV, 21 atoms of S270 (P1), 20 k-points, 120 bands: 12 s on 60 CPU cores (Intel(R) Xeon(R) Processor)
Bader basins in critic2, 21 atoms of S270 (P1), grid 120×120×240: 8.3 s with 16 CPU threads (Intel(R) Xeon(R) Processor)
Hirshfeld charges in critic2, 21 atoms of S270 (P1), grid 120×120×240: 17.0 s with 16 CPU threads (Intel(R) Xeon(R) Processor)
